# An interface by DFT for Zr2Ti: Li20Zr2Ti

Its self-consistent runs, the preliminary ones and those for corrections included. Energies and band edges depend on the cutoff and k-points, and different programs and functionals share no zero
| Program | Functional | Cutoff (eV) | Cell | Å³/atom | k-points | Energy (eV) | Pressure (GPa) | Largest force (eV/Å) |
| --- | --- | --- | --- | --- | --- | --- | --- | --- |
| Our DFT code | r2scan | 500 | Zr4Ti2 | 21.274 | 18 | −21788.90221 | 0.681 | 0.0155 |
| Our DFT code | r2scan | 500 | Zr4Ti2 | 21.443 | 58 | −21788.90439 | 0.003 | 0.0026 |
| Our DFT code | r2scan | 500 | Zr4Ti2 | 21.443 | 125 | −21788.90606 | −0.021 | 0.0022 |
| Our DFT code | r2scan | 500 | Li1 | 20.532 | 29 | −205.11990 | 0.369 | 0.0000 |
| Our DFT code | r2scan | 500 | Li1 | 21.052 | 165 | −205.13232 | −0.018 | 0.0000 |
| Our DFT code | r2scan | 500 | Li1 | 21.027 | 165 | −205.13233 | −0.002 | 0.0000 |
| Our DFT code | r2scan | 500 | Li1 | 21.016 | 328 | −205.13403 | −0.000 | 0.0000 |
| Our DFT code | r2scan | 500 | Zr12Ti6 | 43.509 | 16 | −65359.57441 | −1.017 | 0.1875 |
| Our DFT code | r2scan | 500 | Zr12Ti6 | 43.509 | 31 | −65359.57413 | −1.017 | 0.1876 |
| Our DFT code | r2scan | 500 | Zr4Ti2 | 21.443 | 416 | −21788.90415 | −0.020 | 0.0042 |
| Our DFT code | r2scan | 500 | Zr12Ti6 | 43.509 | 16 | −65359.58542 | −1.056 | 0.0112 |
| Our DFT code | r2scan | 500 | Li5 | 40.850 | 43 | −1025.11960 | 0.132 | 0.0048 |
| Our DFT code | r2scan | 500 | Li5 | 40.850 | 91 | −1025.13138 | 0.128 | 0.0183 |
| Our DFT code | r2scan | 500 | Li1 | 21.016 | 2314 | −205.13386 | −0.000 | 0.0000 |
| Our DFT code | r2scan | 500 | Li5 | 38.729 | 85 | −1025.10362 | 0.439 | 0.0108 |
| Our DFT code | r2scan | 500 | Zr24Ti12Li35 | 31.329 | 8 | −137901.10633 | −0.388 | 0.0894 |
| Our DFT code | r2scan | 500 | Zr24Ti12Li35 | 31.329 | 23 | −137901.12103 | −0.389 | 0.0902 |
| Our DFT code | r2scan | 500 | Zr24Ti12 | 61.788 | 23 | −130719.16945 | −0.744 | 0.0118 |
| Our DFT code | r2scan | 500 | Li35 | 63.553 | 23 | −7175.67424 | 0.271 | 0.0159 |
| Our DFT code | r2scan | 500 | Li35 | 63.553 | 8 | −7175.44077 | 0.095 | 0.0316 |
| Our DFT code | r2scan | 500 | Li35 | 63.553 | 8 | −7175.53833 | 0.275 | 0.0237 |
| Our DFT code | r2scan | 500 | Zr24Ti12Li35 | 31.422 | 8 | −137900.63260 | −0.521 | 0.1684 |
| Our DFT code | r2scan | 500 | Zr24Ti12Li35 | 31.422 | 8 | −137900.73602 | −0.571 | 0.0496 |
| Our DFT code | r2scan | 500 | Zr24Ti12Li35 | 31.422 | 23 | −137900.75026 | −0.570 | 0.0546 |
| Our DFT code | r2scan | 500 | Zr24Ti12 | 61.971 | 23 | −130719.16944 | −0.742 | 0.0117 |
| Our DFT code | r2scan | 500 | Li35 | 63.741 | 23 | −7175.67424 | 0.270 | 0.0159 |
| Our DFT code | r2scan | 500 | Li35 | 63.741 | 8 | −7175.72888 | −0.163 | 0.0184 |
| Our DFT code | r2scan | 500 | Li35 | 63.741 | 8 | −7175.53833 | 0.275 | 0.0237 |
| Our DFT code | r2scan | 500 | Li35 | 63.741 | 23 | −7175.76041 | −0.164 | 0.0347 |
